# A search for the first reaction for F1-1: La2GaCu10Si5Sb6

Its self-consistent runs, the preliminary ones and those for corrections included. Energies and band edges depend on the cutoff and k-points, and different programs and functionals share no zero
| Program | Functional | Cutoff (eV) | Cell | Å³/atom | k-points | Energy (eV) | Pressure (GPa) | Largest force (eV/Å) |
| --- | --- | --- | --- | --- | --- | --- | --- | --- |
| VASP | r2scan+rvv10 (spin) | 500 | Ga1Sb1 | 28.853 | 10 | −36.64452 |  | 0.0000 |
| VASP | r2scan+rvv10 | 600 | Ga1Sb1 | 28.502 | 10 | −36.65003 | −0.022 | 0.0000 |
| VASP | r2scan+rvv10 | 600 | Ga1Sb1 | 28.502 | 20 | −36.70578 | −0.043 | 0.0000 |
| VASP | r2scan+rvv10 (spin) | 500 | La2Cu2Sb4 | 25.006 | 9 | −187.70236 |  | 0.2887 |
| VASP | r2scan+rvv10 | 600 | La2Cu2Sb4 | 24.812 | 12 | −187.57081 | −0.118 | 0.0064 |
| VASP | r2scan+rvv10 (spin) | 500 | La2Cu2Sb4 | 24.812 | 24 | −187.56647 |  | 0.0960 |
| VASP | r2scan+rvv10 | 500 | La2Cu2Sb4 | 24.812 | 24 | −187.56648 |  | 0.0835 |
| VASP | r2scan+rvv10 | 600 | La2Cu2Sb4 | 24.812 | 40 | −187.56931 | −0.197 | 0.0630 |
| VASP | r2scan+rvv10 | 600 | La2Cu2Sb4 | 24.765 | 40 | −187.60349 | 0.086 | 0.0218 |
| VASP | r2scan+rvv10 (spin) | 500 | La2Cu18Si8 | 13.396 | 5 | −327.00302 |  | 0.0903 |
| VASP | r2scan+rvv10 | 600 | La2Cu18Si8 | 13.267 | 6 | −326.72423 | 0.148 | 0.0110 |
| VASP | r2scan+rvv10 (spin) | 500 | La2Cu18Si8 | 13.267 | 12 | −326.97646 |  | 0.0751 |
| VASP | r2scan+rvv10 | 500 | La2Cu18Si8 | 13.267 | 12 | −326.97647 |  | 0.0750 |
| VASP | r2scan+rvv10 | 600 | La2Cu18Si8 | 13.267 | 18 | −326.84284 | −0.480 | 0.0817 |
| VASP | r2scan+rvv10 (spin) | 500 | Cu16Si4 | 11.700 | 4 | −205.63781 |  | 0.0251 |
| VASP | r2scan+rvv10 | 600 | Cu16Si4 | 11.545 | 6 | −205.21805 | 0.126 | 0.0027 |
| VASP | r2scan+rvv10 (spin) | 500 | Cu16Si4 | 11.545 | 11 | −205.45633 |  | 0.2120 |
| VASP | r2scan+rvv10 | 500 | Cu16Si4 | 11.545 | 11 | −205.45634 |  | 0.2120 |
| VASP | r2scan+rvv10 | 600 | Cu16Si4 | 11.545 | 22 | −205.35484 | −0.018 | 0.1919 |
| VASP | r2scan+rvv10 (spin) | 500 | La1Cu1Sb1H1 | 18.993 | 13 | −72.06278 |  | 0.0967 |
| VASP | r2scan+rvv10 | 600 | La1Cu1Sb1H1 | 18.758 | 13 | −72.06893 | −0.005 | 0.0129 |
| VASP | r2scan+rvv10 | 600 | La1Cu1Sb1H1 | 18.758 | 51 | −72.09393 | −0.062 | 0.0357 |
| VASP | r2scan+rvv10 | 600 | La1Cu1Sb1H1 | 18.758 | 42 | −72.09400 | −0.065 | 0.0353 |
| VASP | r2scan+rvv10 (spin) | 500 | Si4H16 | 13.736 | 10 | −89.34451 |  | 0.0574 |
| VASP | r2scan+rvv10 | 600 | Si4H16 | 12.224 | 6 | −89.45381 | 0.112 | 0.0251 |
| VASP | r2scan+rvv10 | 600 | Si4H16 | 12.224 | 30 | −89.45343 | −0.008 | 0.0248 |
